# Excerpts of the magnetic runs: SrEuCdSe3O9 (part 1 of 3)

The nominal charges in SrEuCdSe3O9 are Sr +2, Eu +2, Cd +2, Se +4 and O -2.

Starting structure, polymorph F2 (state F2-1), as r²SCAN+rVV10 relaxed it
atoms  volume (Å³ an atom)
60     14.707

Our DFT code, linear response in r²SCAN+U, polymorph F2, in a first state, with U in = Eu 4.0 eV, cell repeated 1×1×1
Crystal: 60 atoms, lattice volume = 882.429 Å³
Eu (atom 56 and its equivalents): n₀ = 6.9918, χ₀ = -0.0204 eV⁻¹, χ = -0.0174 eV⁻¹, U = 8.394 eV
Eu (atom 57 and its equivalents): n₀ = 6.9916, χ₀ = -0.0221 eV⁻¹, χ = -0.0187 eV⁻¹, U = 8.157 eV
Eu (atom 58 and its equivalents): n₀ = 6.9928, χ₀ = -0.0202 eV⁻¹, χ = -0.0174 eV⁻¹, U = 8.087 eV
Eu (atom 59 and its equivalents): n₀ = 6.9937, χ₀ = -0.0199 eV⁻¹, χ = -0.0171 eV⁻¹, U = 8.164 eV

Mean energy of the shell's filled levels (eV), polymorph F2, and the U at which r²SCAN+U meets HSE06: U in + (HSE06 − at U in) / (at U in + 1 − at U in)
element  measured from                      HSE06  at U in  at U in + 1  U (eV)
Eu       the mean of the filled O p levels  6.218  5.317    4.878        1.95

Our DFT code, linear response in r²SCAN+U, polymorph F2, in the lowest state of an earlier search, with U in = Eu 1.95 eV, cell repeated 1×1×1
Crystal: 60 atoms, lattice volume = 882.429 Å³
Eu (atom 56 and its equivalents): n₀ = 6.9675, χ₀ = -0.0752 eV⁻¹, χ = -0.0452 eV⁻¹, U = 8.841 eV
Eu (atom 57 and its equivalents): n₀ = 6.9626, χ₀ = -0.1023 eV⁻¹, χ = -0.0551 eV⁻¹, U = 8.360 eV
Eu (atom 58 and its equivalents): n₀ = 6.9680, χ₀ = -0.0795 eV⁻¹, χ = -0.0470 eV⁻¹, U = 8.685 eV
Eu (atom 59 and its equivalents): n₀ = 6.9679, χ₀ = -0.0877 eV⁻¹, χ = -0.0501 eV⁻¹, U = 8.563 eV

Our DFT code, linear response in r²SCAN+U, polymorph F2, in the lowest state of an earlier search, with U in = Eu 8.61 eV, cell repeated 1×1×1
Crystal: 60 atoms, lattice volume = 882.429 Å³
Eu (atom 56 and its equivalents): n₀ = 7.0037, χ₀ = -0.0048 eV⁻¹, χ = -0.0047 eV⁻¹, U = 4.038 eV
Eu (atom 57 and its equivalents): n₀ = 7.0040, χ₀ = -0.0049 eV⁻¹, χ = -0.0048 eV⁻¹, U = 3.156 eV
Eu (atom 58 and its equivalents): n₀ = 7.0045, χ₀ = -0.0048 eV⁻¹, χ = -0.0047 eV⁻¹, U = 3.034 eV
Eu (atom 59 and its equivalents): n₀ = 7.0046, χ₀ = -0.0045 eV⁻¹, χ = -0.0044 eV⁻¹, U = 3.230 eV

Mean energy of the shell's filled levels (eV), polymorph F2, and the U at which r²SCAN+U meets HSE06: U in + (HSE06 − at U in) / (at U in + 1 − at U in)
element  measured from                      HSE06  at U in  at U in + 1  U (eV)
Eu       the mean of the filled O p levels  6.218  3.157    2.669        2.32

Our DFT code, linear response in r²SCAN+U, polymorph F2, in the lowest state of the search below, with U in = Eu 2.32 eV, cell repeated 1×1×1
Crystal: 60 atoms, lattice volume = 882.429 Å³
The response gave no U.

Mean energy of the shell's filled levels (eV), polymorph F2, and the U at which r²SCAN+U meets HSE06: U in + (HSE06 − at U in) / (at U in + 1 − at U in)
element  measured from                      HSE06  at U in  at U in + 1  U (eV)
Eu       the mean of the filled O p levels  6.218  5.946    5.591        1.56

U by element, polymorph F2. The U used comes from the state before the last search, as the mean over that element's sites, and the last column is how far it moves when recalculated in that search's lowest state
element  U used (eV)  from              change (eV)
Eu       2.32         matched to HSE06  -0.76

Occupation-matrix control in r²SCAN+U, polymorph F2, Eu with 7 electrons: 1 of 1 starts converged (its two orbital bases give 1 distinct high-spin filling), and the lowest 1 are listed
start                                              above lowest (eV an ion)  gap (eV)  moments (μB)
↑ x3 y3 z3 x(y2-z2) y(z2-x2) z(x2-y2) xyz, ↓ none  0.0000                    0.62      Eu |m| 6.75 to 6.79

Our DFT code, U-ramping in r²SCAN+U, polymorph F2 (some columns)
ramp step   1: up U = 0.0000 eV  F+E_penalty+E_count = -168628.88190930 eV  (n_scf = 44, accepted)
ramp step   2: up U = 0.2500 eV  F+E_penalty+E_count = -168628.80985714 eV  (n_scf = 15, accepted)
ramp step   3: up U = 0.5000 eV  F+E_penalty+E_count = -168628.74316676 eV  (n_scf = 15, accepted)
ramp step   4: up U = 1.0000 eV  F+E_penalty+E_count = -168628.62497611 eV  (n_scf = 15, accepted)
ramp step   5: up U = 1.5000 eV  F+E_penalty+E_count = -168628.52496689 eV  (n_scf = 14, accepted)
ramp step   6: up U = 2.2500 eV  F+E_penalty+E_count = -168628.40249844 eV  (n_scf = 14, accepted)
ramp step   7: up U = 2.3200 eV  F+E_penalty+E_count = -168628.39244368 eV  (n_scf = 10, accepted)

The routes to the ground state at that U, polymorph F2. Each is named for its start, which the run is free to leave. The fillings tried have the nominal charge's count of electrons, or one within an electron of it. Where none of them beat the state that the search began with, an element's lowest filling is that state's
route                          E (eV)         gap (eV)  moments (μB)
lowest of all                  -168628.39244  0.616     Eu +6.75,+6.77,+6.76,+6.79
each element's lowest filling  -168628.39244  0.616     Eu +6.75,+6.77,+6.76,+6.79
Our code's search              -168628.39244  0.616     Eu -6.75,-6.77,-6.76,-6.79
U-ramping                      -168628.39244  0.616     Eu +6.75,+6.77,+6.76,+6.79

The state that goes on, after relaxation of the cell and atoms in r²SCAN+U+D4, polymorph F2
state      atoms  volume (Å³ an atom)  space group  E (eV)         gap (eV)  moments (μB)
filling 1  60     15.024               P1           -168633.79079  0.982     Eu +6.78,+6.80,+6.78,+6.81

The primitive cell to which the supercells and wavevectors below refer, and its spins, polymorph F2
a =   6.6443   0.0153  -0.0150  (Å; length 6.644)
b =   2.9523   9.9869   0.0027  (Å; length 10.414)
c =   3.0824  -0.8003  13.5868  (Å; length 13.955)
element  fractional position   moment (μB)
Eu       0.4639 0.5110 0.3636  +6.78
Eu       0.6214 0.8533 0.1872  +6.80
Eu       0.9498 0.1121 0.2979  +6.78
Eu       0.0647 0.4637 0.1439  +6.81

Collinear spin orders in r²SCAN+U, polymorph F2: the lowest 14 of 33, each against parallel spins in its own supercell (rows of the matrix on the primitive cell)
supercell    spins     above parallel (meV a primitive cell)  gap (eV)
100/010/002  uuuudddd  0.000                                  0.98
100/011/002  uuuudddd  0.469                                  0.99
100/011/002  uududdud  0.529                                  0.99
100/011/002  uduududd  0.618                                  0.99
200/010/001  uuuddddu  0.694                                  0.98
101/010/002  uuuddddu  0.695                                  0.98
110/020/001  uuuddddu  0.769                                  0.98
100/010/001  uudu      0.860                                  0.99
100/010/001  uduu      0.885                                  0.98
200/010/001  udduduud  0.921                                  0.98
110/020/001  uduududd  0.958                                  0.98
110/020/001  uududdud  0.969                                  0.98
100/010/001  uddd      0.985                                  0.99
101/010/002  uududdud  0.986                                  0.98

The order that is called the lowest from here on, polymorph F2
uuuu in 100/010/001

Heisenberg fit, E = −Σ J s·s′ over pairs of unit spins within 11.25 Å, polymorph F2: 33 orders, rms energy 1.040 meV, rms miss of an order that is left out 0.072 meV
pair   distance (Å)  pairs a cell  J (meV)         error (meV)
Eu–Eu  4.23–4.43     5             0.105           0.004
Eu–Eu  4.44–4.58     3             0.084           0.006
Eu–Eu  6.27–6.38     3             0.036           0.005
Eu–Eu  6.48–6.64     5             0.014           0.003
Eu–Eu  6.68–6.76     2             0.007           0.006
Eu–Eu  6.88–7.01     2             0.006           0.006
Eu–Eu  7.64–7.79     3             not determined
Eu–Eu  8.35–8.35     1             not determined
Eu–Eu  8.60–8.60     1             not determined
Eu–Eu  9.02–9.17     2             not determined
Eu–Eu  9.23–9.39     2             not determined
Eu–Eu  9.92–9.92     1             not determined
Eu–Eu  10.14–10.33   3             not determined
Eu–Eu  10.35–10.54   8             not determined
Eu–Eu  10.61–10.70   9             not determined

Our DFT code, HSE06, polymorph F2, the lowest order, run in supercell 100/010/002
Crystal: 120 atoms, lattice volume = 1802.932 Å³
Magnetization: 56.0000 μB (624.0000 up, 568.0000 down)
Absolute magnetization: 56.5583 μB (∫|ρ↑−ρ↓|, with the PAW one-centre terms)
E sigma→0 (E₀):  -336728.598490 eV

Our DFT code, HSE06, polymorph F2, a rival (uuuudddd in 100/010/002), run in supercell 100/010/002
Crystal: 120 atoms, lattice volume = 1802.932 Å³
Magnetization: 14.0000 μB (603.0000 up, 589.0000 down)
Absolute magnetization: 56.5205 μB (∫|ρ↑−ρ↓|, with the PAW one-centre terms)
E sigma→0 (E₀):  -336728.598534 eV

That rival above the lowest order, polymorph F2. It is the closest among the orders that fit one supercell with the lowest, kept their moments before the hybrid and differ from it in the fitted pairs' alignments. The hybrid's difference is rounded to a hundredth of a meV
functional  meV a primitive cell
r²SCAN+U    0.000
HSE06       -0.020
in the hybrid's run of the rival, some moments turned over or changed size, so its difference can't be relied on to rank these two orders

Classical Monte Carlo on the fitted couplings, without anisotropy, polymorph F2. Those that aren't determined keep the damped fit's own values. The order parameter m is the root of the spins' share in their strongest wavevector, and the other columns are the largest cell's. χ is from the net moment's mean square with nothing subtracted, so in a cell with a net moment it grows with the cell
T (K)  m, 512 spins  m, 960 spins  m, 3840 spins  C (k_B a spin)  χ (μB/T a spin)  net moment / saturation  wavevector
0.124  0.770         0.867         0.849          1.13            2.31e+05         0.849                    0 0 0
0.165  0.714         0.764         0.824          1.14            1.64e+05         0.824                    0 0 0
0.219  0.672         0.734         0.654          0.88            4.85e+04         0.514                    0 0 0.167
0.29   0.776         0.646         0.804          1.02            4.15e+03         0.165                    0 0 0.167
0.385  0.702         0.657         0.648          0.99            1.47e+04         0.357                    0 0 0.167
0.511  0.644         0.601         0.647          1.01            4.73e+03         0.238                    0 0 0.167
0.678  0.584         0.526         0.488          1.03            4.64e+03         0.271                    0 0 0.333
0.9    0.545         0.490         0.473          1.46            602              0.108                    0 0 0.167
1.19   0.386         0.310         0.180          1.67            340              0.092                    0 0 0.167
1.58   0.223         0.171         0.098          0.80            49.1             0.042                    0 0 0.167
2      0.188         0.144         0.081          0.37            23.5             0.032                    0 0 0.167
2.6    0.177         0.133         0.072          0.17            11.3             0.025                    0 0.1 0.333

Peaks in that Monte Carlo, polymorph F2
spins  peak of m's variance (K)  maximum of smoothed C (K)  its height (k_B a spin)
512    0.59                      1.11                       1.71
960    0.36                      1.11                       1.62
3840   0.41                      1.11                       1.59
peak of m's variance for 8 sets of couplings drawn from the fit's errors, each cooled through half as many temperatures, 512 spins (K): 0.12, 0.41, 0.41, 0.05, 0.41, 0.41, 0.41, 0.1
their standard deviation (K): 0.17
m at the lowest temperature (0.04 K), from the smallest cell to the largest: 0.892, 0.895, 0.975
the largest cell's strongest wavevector at the 33 temperatures below the peak: 0 0 0 at 25; 0 0 0.167 at 8
its highest m there: 0.975
changes of that wavevector where m > 0.7: 0.19–0.23 K, [0.0, 0.0, 0.0] to [0.0, 0.0, 0.167]

The lowest order after its own relaxation in r²SCAN+U+D4, polymorph F2
state         atoms  volume (Å³ an atom)  space group  E (eV)         gap (eV)  moments (μB)
lowest order  60     15.024               P1           -168633.78981  0.992     Eu -6.78,+6.80,+6.78,+6.81
runs in which some moments turned over or changed size, to under a third, and which so ended in another state than they started in: this one



Our DFT code, the lowest of the runs with spin–orbit coupling, polymorph F2. Fully relativistic potentials give this energy a zero of its own
Magnetization: |M| = 13.9506 μB,  M = (+2.2864, +0.0322, +13.7619) μB
E sigma→0 (E₀):  -168465.687763 eV
--- Hubbard shell moments (per corrected site; Tr N in electrons; μ in μ_B) ---
  shell 0 (Eu): Tr N=6.9839  μ_S=(-1.1344, -0.0159, -6.8282)  μ_L=(-0.0001, +0.0006, +0.0100)  μ=(-1.1345, -0.0153, -6.8182)
  shell 1 (Eu): Tr N=6.9858  μ_S=(+1.1347, +0.0159, +6.8294)  μ_L=(-0.0014, +0.0007, -0.0070)  μ=(+1.1333, +0.0167, +6.8224)
  shell 2 (Eu): Tr N=6.9830  μ_S=(+1.1342, +0.0159, +6.8262)  μ_L=(-0.0018, +0.0000, -0.0056)  μ=(+1.1324, +0.0159, +6.8205)
  shell 3 (Eu): Tr N=6.9888  μ_S=(+1.1354, +0.0159, +6.8337)  μ_L=(-0.0007, +0.0005, -0.0026)  μ=(+1.1346, +0.0164, +6.8311)



Our DFT code, high-frequency dielectric tensor by linear response in HSE06, polymorph F2, and the hybrid's share of exact exchange
  3.182   -0.115    0.058
 -0.115    3.410    0.029
  0.058    0.029    3.417
3 / trace = 3 / 10.009 = 0.3
Our DFT code warned that the k-mesh looks too coarse for this response.

On the structure relaxed in r2SCAN+EpsX+D4, polymorph F2 (60 atoms, P1, 14.781 Å³ an atom). The gaps are between the points of a coarse k-mesh, and so are upper limits
method and order                E (eV)         gap (eV)  net moment (μB)  moments (μB)
r2SCAN+EpsX+D4, lowest order    -168593.11272  3.895     14.0             Eu -6.84,+6.85,+6.84,+6.86
r2SCAN+EpsX+D4, parallel spins  -168593.11292  3.885     28.0             Eu +6.84,+6.85,+6.84,+6.86
HSE06+D4, lowest order          -168375.95409  2.199     14.0             Eu -6.80,+6.82,+6.80,+6.83

The lowest order's own cell after that relaxation, and its moments over 0.3 μB, polymorph F2. Some moments had turned over or changed size by the relaxation before it, so this isn't the order that the runs started in
a =   6.6101   0.0132  -0.0182  (Å; length 6.610)
b =   2.9339   9.9359  -0.0019  (Å; length 10.360)
c =   3.0601  -0.8014  13.5026  (Å; length 13.868)
element  fractional position   moment (μB)
Eu       0.4633 0.5090 0.3626  -6.83
Eu       0.6214 0.8533 0.1873  +6.85
Eu       0.9496 0.1131 0.2987  +6.84
Eu       0.0661 0.4637 0.1434  +6.86

Starting structure, polymorph F3 (state F3-27), as r²SCAN+rVV10 relaxed it
atoms  volume (Å³ an atom)
60     14.668

Our DFT code, linear response in r²SCAN+U, polymorph F3, in a first state, with U in = Eu 4.0 eV, cell repeated 1×1×1
Crystal: 60 atoms, lattice volume = 880.102 Å³
The response gave no U.

Mean energy of the shell's filled levels (eV), polymorph F3, and the U at which r²SCAN+U meets HSE06: U in + (HSE06 − at U in) / (at U in + 1 − at U in)
element  measured from                      HSE06  at U in  at U in + 1  U (eV)
Eu       the mean of the filled O p levels  6.053  5.16     4.704        2.04

Our DFT code, linear response in r²SCAN+U, polymorph F3, in the lowest state of the search below, with U in = Eu 2.04 eV, cell repeated 1×1×1
Crystal: 60 atoms, lattice volume = 880.102 Å³
The response gave no U.

Mean energy of the shell's filled levels (eV), polymorph F3, and the U at which r²SCAN+U meets HSE06: U in + (HSE06 − at U in) / (at U in + 1 − at U in)
element  measured from                      HSE06  at U in  at U in + 1  U (eV)
Eu       the mean of the filled O p levels  6.053  5.939    5.564        1.74

U by element, polymorph F3. The U used comes from the state before the last search, as the mean over that element's sites, and the last column is how far it moves when recalculated in that search's lowest state
element  U used (eV)  from              change (eV)
Eu       2.04         matched to HSE06  -0.3

Occupation-matrix control in r²SCAN+U, polymorph F3, Eu with 7 electrons: 1 of 1 starts converged (its two orbital bases give 1 distinct high-spin filling), and the lowest 1 are listed
start                                              above lowest (eV an ion)  gap (eV)  moments (μB)
↑ x3 y3 z3 x(y2-z2) y(z2-x2) z(x2-y2) xyz, ↓ none  0.0000                    0.75      Eu |m| 6.78 to 6.79

Our DFT code, U-ramping in r²SCAN+U, polymorph F3 (some columns)
ramp step   1: up U = 0.0000 eV  F+E_penalty+E_count = -168628.63049667 eV  (n_scf = 67, accepted)
ramp step   2: up U = 0.2500 eV  F+E_penalty+E_count = -168628.57101607 eV  (n_scf = 13, accepted)
ramp step   3: up U = 0.5000 eV  F+E_penalty+E_count = -168628.51636967 eV  (n_scf = 13, accepted)
ramp step   4: up U = 1.0000 eV  F+E_penalty+E_count = -168628.42021484 eV  (n_scf = 13, accepted)
ramp step   5: up U = 1.5000 eV  F+E_penalty+E_count = -168628.33900483 eV  (n_scf = 13, accepted)
ramp step   6: up U = 2.0400 eV  F+E_penalty+E_count = -168628.26452406 eV  (n_scf = 12, accepted)

The routes to the ground state at that U, polymorph F3. Each is named for its start, which the run is free to leave. The fillings tried have the nominal charge's count of electrons, or one within an electron of it. Where none of them beat the state that the search began with, an element's lowest filling is that state's
route                          E (eV)         gap (eV)  moments (μB)
lowest of all                  -168628.26452  0.754     Eu +6.79,+6.78,+6.78,+6.79
each element's lowest filling  -168628.26451  0.752     Eu +6.79,+6.78,+6.78,+6.79
Our code's search              -168628.26452  0.754     Eu +6.79,+6.78,+6.78,+6.79
U-ramping                      -168628.26452  0.754     Eu +6.79,+6.78,+6.78,+6.79

The state that goes on, after relaxation of the cell and atoms in r²SCAN+U+D4, polymorph F3
state      atoms  volume (Å³ an atom)  space group  E (eV)         gap (eV)  moments (μB)
filling 1  60     14.812               P1           -168633.59965  1.029     Eu +6.81,+6.80,+6.81,+6.81

The primitive cell to which the supercells and wavevectors below refer, and its spins, polymorph F3
a =   6.5981   0.0075   0.0012  (Å; length 6.598)
b =  -1.3787   6.9014  -0.0085  (Å; length 7.038)
c =  -0.6923  -0.7702  19.5134  (Å; length 19.541)
element  fractional position   moment (μB)
Eu       0.6728 0.3264 0.3486  +6.81
Eu       0.3382 0.1773 0.6593  +6.80
Eu       0.9549 0.5958 0.6893  +6.81
Eu       0.1937 0.5365 0.4873  +6.81

Collinear spin orders in r²SCAN+U, polymorph F3: the lowest 14 of 30, each against parallel spins in its own supercell (rows of the matrix on the primitive cell)
supercell    spins     above parallel (meV a primitive cell)  gap (eV)
200/010/001  uududdud  -0.142                                 1.03
200/010/001  ududdudu  -0.142                                 1.03
100/010/001  uuuu      -0.002                                 1.03
200/010/001  uuuudddd  0.240                                  1.04
200/010/001  duuududd  0.245                                  1.04
200/010/001  uudddduu  0.287                                  1.04
200/010/001  uuuddddu  0.421                                  1.04
200/010/001  udduduud  0.517                                  1.04
100/011/002  uuuudddd  0.602                                  1.04
100/010/001  uddu      0.794                                  1.04
100/011/002  uduududd  0.828                                  1.03
100/011/002  udddduuu  0.913                                  1.04
100/010/001  uudu      0.918                                  1.03
101/011/002  ududdudu  0.925                                  1.06

The order that is called the lowest from here on, polymorph F3
uuuu in 100/010/001
It lies 0.142 meV a primitive cell above uududdud in 200/010/001, and is taken because a parallel start turned some spins over, so that the fit below places its supercell's energies.

Heisenberg fit, E = −Σ J s·s′ over pairs of unit spins within 13.5 Å, polymorph F3: 29 orders, rms energy 0.957 meV, rms miss of an order that is left out 0.056 meV
pair   distance (Å)  pairs a cell  J (meV)         error (meV)
Eu–Eu  4.28–4.46     5             0.107           0.003
Eu–Eu  4.54–4.66     2             0.054           0.005
Eu–Eu  5.44–5.44     1             0.089           0.007
Eu–Eu  6.22–6.33     2             0.032           0.005
Eu–Eu  6.56–6.60     6             0.018           0.002
Eu–Eu  6.77–6.95     2             0.009           0.005
Eu–Eu  7.04–7.04     4             0.006           0.003
Eu–Eu  7.59–7.74     3             0.003           0.004
Eu–Eu  8.52–8.67     7             0.003           0.002
Eu–Eu  8.76–8.91     5             not determined
Eu–Eu  8.99–9.02     2             not determined
Eu–Eu  9.28–9.39     3             not determined
Eu–Eu  9.89–10.01    3             not determined
Eu–Eu  10.11–10.22   3             not determined
Eu–Eu  10.41–10.58   9             not determined
Eu–Eu  10.73–10.82   5             not determined
Eu–Eu  10.96–10.96   1             not determined
Eu–Eu  11.69–11.77   2             not determined
Eu–Eu  11.99–12.15   3             not determined
Eu–Eu  12.55–12.73   10            0.003           0.001
Eu–Eu  12.78–12.93   3             not determined
Eu–Eu  12.99–13.12   3             not determined
Eu–Eu  13.20–13.23   5             not determined

Our DFT code, HSE06, polymorph F3, the lowest order, run in supercell 100/011/002
Crystal: 120 atoms, lattice volume = 1777.465 Å³
Magnetization: 28.0000 μB (610.0000 up, 582.0000 down)
Absolute magnetization: 56.4732 μB (∫|ρ↑−ρ↓|, with the PAW one-centre terms)
E sigma→0 (E₀):  -336727.717744 eV

Our DFT code, HSE06, polymorph F3, a rival (uuuudddd in 100/011/002), run in supercell 100/011/002
Crystal: 120 atoms, lattice volume = 1777.465 Å³
Magnetization: 14.0000 μB (603.0000 up, 589.0000 down)
Absolute magnetization: 56.5032 μB (∫|ρ↑−ρ↓|, with the PAW one-centre terms)
E sigma→0 (E₀):  -336727.717713 eV

That rival above the lowest order, polymorph F3. It is the closest among the orders that fit one supercell with the lowest, kept their moments before the hybrid and differ from it in the fitted pairs' alignments. The hybrid's difference is rounded to a hundredth of a meV
functional  meV a primitive cell
r²SCAN+U    0.602
HSE06       0.020
other orders that lie below that rival in r²SCAN+U and weren't run in HSE06: 8, the nearest within 0.002 meV of the lowest
in the hybrid's run of the lowest order and of the rival, some moments turned over or changed size, so its difference can't be relied on to rank these two orders

Classical Monte Carlo on the fitted couplings, without anisotropy, polymorph F3. Those that aren't determined keep the damped fit's own values. The order parameter m is the root of the spins' share in their strongest wavevector, and the other columns are the largest cell's. χ is from the net moment's mean square with nothing subtracted, so in a cell with a net moment it grows with the cell
T (K)  m, 288 spins  m, 1600 spins  m, 3136 spins  C (k_B a spin)  χ (μB/T a spin)  net moment / saturation  wavevector
0.278  0.792         0.808          0.640          1.19            2.83e+04         0.481                    0 0 0.25
0.369  0.790         0.683          0.687          1.19            1.39e+04         0.393                    0 0 0.25
0.49   0.724         0.643          0.647          0.93            2.73e+04         0.639                    0 0 0
0.65   0.721         0.601          0.658          1.23            2.52e+03         0.201                    0 0 0.25
0.863  0.634         0.560          0.517          1.23            4.44e+03         0.326                    0 0 0.25
1.15   0.543         0.432          0.403          2.05            815              0.159                    0 0 0.25
1.52   0.324         0.186          0.144          1.18            138              0.074                    0 0 0.25
2      0.245         0.124          0.094          0.53            28.6             0.038                    0 0 0.25
2.49   0.231         0.110          0.081          0.24            12.7             0.029                    0 0 0.25

Peaks in that Monte Carlo, polymorph F3
spins  peak of m's variance (K)  maximum of smoothed C (K)  its height (k_B a spin)
288    0.35                      1.23                       1.80
1600   0.39                      1.32                       1.59
3136   0.88                      1.23                       1.90
peak of m's variance for 8 sets of couplings drawn from the fit's errors, each cooled through half as many temperatures, 288 spins (K): 0.21, 0.38, 0.23, 0.16, 0.37, 0.52, 0.5, 0.16
their standard deviation (K): 0.15
m at the lowest temperature (0.0474 K), from the smallest cell to the largest: 0.778, 0.766, 0.807
the largest cell's strongest wavevector at the 42 temperatures below the peak: 0 0 0 at 21; 0 0 0.25 at 20; 0 0 0.5 at 1
its highest m there: 0.873
changes of that wavevector where m > 0.7: 0.09–0.1 K, [0.0, 0.0, 0.0] to [0.0, 0.0, 0.25]; 0.11–0.12 K, [0.0, 0.0, 0.25] to [0.0, 0.0, 0.0]; 0.14–0.15 K, [0.0, 0.0, 0.0] to [0.0, 0.0, 0.25]

The lowest order after its own relaxation in r²SCAN+U+D4, polymorph F3
state         atoms  volume (Å³ an atom)  space group  E (eV)         gap (eV)  moments (μB)
lowest order  60     14.812               P1           -168633.59965  1.029     Eu +6.81,+6.80,+6.81,+6.81



Our DFT code, the lowest of the runs with spin–orbit coupling, polymorph F3. Fully relativistic potentials give this energy a zero of its own
Magnetization: |M| = 27.9013 μB,  M = (+0.0000, +27.9013, +0.0001) μB
E sigma→0 (E₀):  -168465.426154 eV
--- Hubbard shell moments (per corrected site; Tr N in electrons; μ in μ_B) ---
  shell 0 (Eu): Tr N=6.9891  μ_S=(+0.0000, +6.9265, +0.0000)  μ_L=(-0.0004, -0.0039, +0.0006)  μ=(-0.0004, +6.9226, +0.0006)
  shell 1 (Eu): Tr N=6.9860  μ_S=(+0.0000, +6.9248, -0.0000)  μ_L=(-0.0010, -0.0047, +0.0011)  μ=(-0.0009, +6.9201, +0.0011)
  shell 2 (Eu): Tr N=6.9853  μ_S=(+0.0001, +6.9240, -0.0000)  μ_L=(-0.0011, -0.0074, +0.0014)  μ=(-0.0011, +6.9166, +0.0014)
  shell 3 (Eu): Tr N=6.9883  μ_S=(+0.0000, +6.9267, -0.0000)  μ_L=(-0.0005, -0.0040, +0.0007)  μ=(-0.0005, +6.9227, +0.0007)

Our DFT code, high-frequency dielectric tensor by linear response in HSE06, polymorph F3, and the hybrid's share of exact exchange
  3.225    0.098   -0.091
  0.098    3.429    0.009
 -0.091    0.009    3.471
3 / trace = 3 / 10.125 = 0.296
Our DFT code warned that the k-mesh looks too coarse for this response.

On the structure relaxed in r2SCAN+EpsX+D4, polymorph F3 (60 atoms, P1, 14.547 Å³ an atom). The gaps are between the points of a coarse k-mesh, and so are upper limits
method and order              E (eV)         gap (eV)  net moment (μB)  moments (μB)
r2SCAN+EpsX+D4, lowest order  -168588.40051  2.951     22.0             Eu +6.86,+6.86,+0.99,+6.86
HSE06+D4, lowest order        -168375.68013  2.403     28.0             Eu +6.83,+6.83,+6.83,+6.83
runs in which some moments turned over or changed size, to under a third, and which so ended in another state than they started in: the first row
runs in which an ion fell to a lower spin than it had in that relaxation, so that their energies don't compare spin orders: the first row

The lowest order's own cell after that relaxation, and its moments over 0.3 μB, polymorph F3
a =   6.5506   0.0123  -0.0036  (Å; length 6.551)
b =  -1.3637   6.8593  -0.0122  (Å; length 6.994)
c =  -0.7021  -0.7797  19.4189  (Å; length 19.447)
element  fractional position   moment (μB)
Eu       0.6716 0.3270 0.3482  +6.86
Eu       0.3377 0.1753 0.6589  +6.86
Eu       0.9540 0.5959 0.6892  +6.86
Eu       0.1944 0.5347 0.4866  +6.86

Starting structure, polymorph S688, as r²SCAN+rVV10 relaxed it
atoms  volume (Å³ an atom)
60     14.505

Our DFT code, linear response in r²SCAN+U, polymorph S688, in a first state, with U in = Eu 4.0 eV, cell repeated 1×1×1
Crystal: 60 atoms, lattice volume = 870.298 Å³
Eu (atom 56 and its equivalents): n₀ = 6.9935, χ₀ = -0.0190 eV⁻¹, χ = -0.0165 eV⁻¹, U = 8.012 eV
Eu (atom 57 and its equivalents): n₀ = 6.9959, χ₀ = -0.0147 eV⁻¹, χ = -0.0133 eV⁻¹, U = 7.073 eV
Eu (atom 58 and its equivalents): n₀ = 6.9933, χ₀ = -0.0191 eV⁻¹, χ = -0.0165 eV⁻¹, U = 8.022 eV
Eu (atom 59 and its equivalents): n₀ = 6.9943, χ₀ = -0.0175 eV⁻¹, χ = -0.0154 eV⁻¹, U = 7.797 eV

Mean energy of the shell's filled levels (eV), polymorph S688, and the U at which r²SCAN+U meets HSE06: U in + (HSE06 − at U in) / (at U in + 1 − at U in)
element  measured from                      HSE06  at U in  at U in + 1  U (eV)
Eu       the mean of the filled O p levels  6.147  5.244    4.797        1.98

Our DFT code, linear response in r²SCAN+U, polymorph S688, in the lowest state of the search below, with U in = Eu 1.98 eV, cell repeated 1×1×1
Crystal: 60 atoms, lattice volume = 870.298 Å³
The response gave no U.

Mean energy of the shell's filled levels (eV), polymorph S688, and the U at which r²SCAN+U meets HSE06: U in + (HSE06 − at U in) / (at U in + 1 − at U in)
element  measured from                      HSE06  at U in  at U in + 1  U (eV)
Eu       the mean of the filled O p levels  6.146  6.033    5.662        1.67

U by element, polymorph S688. The U used comes from the state before the last search, as the mean over that element's sites, and the last column is how far it moves when recalculated in that search's lowest state
element  U used (eV)  from              change (eV)
Eu       1.98         matched to HSE06  -0.31

Occupation-matrix control in r²SCAN+U, polymorph S688, Eu with 7 electrons: 1 of 1 starts converged (its two orbital bases give 1 distinct high-spin filling), and the lowest 1 are listed
start                                              above lowest (eV an ion)  gap (eV)  moments (μB)
↑ x3 y3 z3 x(y2-z2) y(z2-x2) z(x2-y2) xyz, ↓ none  0.0000                    0.62      Eu |m| 6.75 to 6.77

Our DFT code, U-ramping in r²SCAN+U, polymorph S688 (some columns)
ramp step   1: up U = 0.0000 eV  F+E_penalty+E_count = -168628.66083571 eV  (n_scf = 36, accepted)
ramp step   2: up U = 0.2500 eV  F+E_penalty+E_count = -168628.59683890 eV  (n_scf = 13, accepted)
ramp step   3: up U = 0.5000 eV  F+E_penalty+E_count = -168628.53776915 eV  (n_scf = 13, accepted)
ramp step   4: up U = 1.0000 eV  F+E_penalty+E_count = -168628.43299244 eV  (n_scf = 14, accepted)
ramp step   5: up U = 1.5000 eV  F+E_penalty+E_count = -168628.34352982 eV  (n_scf = 13, accepted)
ramp step   6: up U = 1.9800 eV  F+E_penalty+E_count = -168628.26929676 eV  (n_scf = 12, accepted)

The routes to the ground state at that U, polymorph S688. Each is named for its start, which the run is free to leave. The fillings tried have the nominal charge's count of electrons, or one within an electron of it. Where none of them beat the state that the search began with, an element's lowest filling is that state's
route                          E (eV)         gap (eV)  moments (μB)
lowest of all                  -168628.2693   0.622     Eu +6.75,+6.77,+6.75,+6.77
each element's lowest filling  -168628.26929  0.62      Eu +6.75,+6.77,+6.75,+6.77
Our code's search              -168628.2693   0.622     Eu +6.75,+6.77,+6.75,+6.77
U-ramping                      -168628.2693   0.622     Eu +6.75,+6.77,+6.75,+6.77

The state that goes on, after relaxation of the cell and atoms in r²SCAN+U+D4, polymorph S688
state      atoms  volume (Å³ an atom)  space group  E (eV)         gap (eV)  moments (μB)
filling 1  60     14.725               P1           -168633.67936  1.007     Eu +6.78,+6.79,+6.78,+6.79

The primitive cell to which the supercells and wavevectors below refer, and its spins, polymorph S688
a =   8.7111  -0.0101   0.0099  (Å; length 8.711)
b =  -1.6269  10.0612   0.0146  (Å; length 10.192)
c =  -0.4888  -3.0932  10.0768  (Å; length 10.552)
element  fractional position   moment (μB)
Eu       0.3427 0.6327 0.9573  +6.78
Eu       0.6864 0.3059 0.6258  +6.79
Eu       0.6585 0.3691 0.0403  +6.78
Eu       0.9861 0.0268 0.7022  +6.79

Collinear spin orders in r²SCAN+U, polymorph S688: the lowest 14 of 26, each against parallel spins in its own supercell (rows of the matrix on the primitive cell)
supercell    spins     above parallel (meV a primitive cell)  gap (eV)
100/010/002  uududdud  0.170                                  1.02
100/020/001  uuuudddd  0.215                                  1.02
101/011/002  uududdud  0.526                                  1.02
101/010/002  uudddduu  0.594                                  1.02
100/010/001  uuud      0.636                                  1.01
100/010/001  uddd      0.676                                  1.02
101/011/002  ududdudu  0.686                                  1.03
101/010/002  uududdud  0.701                                  1.02
101/011/002  uudddduu  0.722                                  1.02
100/010/001  uudu      0.779                                  1.02
101/011/002  uduududd  0.789                                  1.03
101/010/002  udddduuu  0.808                                  1.02
101/010/002  uuuddddu  0.817                                  1.03
100/010/001  uduu      0.824                                  1.01

The order that is called the lowest from here on, polymorph S688
uuuu in 100/010/001

Heisenberg fit, E = −Σ J s·s′ over pairs of unit spins within 7.0 Å, polymorph S688: 26 orders, rms energy 0.807 meV, rms miss of an order that is left out 0.081 meV
pair   distance (Å)  pairs a cell  J (meV)  error (meV)
Eu–Eu  4.26–4.26     1             0.153    0.015
Eu–Eu  4.36–4.36     2             0.071    0.009
Eu–Eu  5.47–5.47     1             0.074    0.015
Eu–Eu  5.49–5.49     1             0.083    0.015
Eu–Eu  6.23–6.23     1             0.042    0.015
Eu–Eu  6.34–6.34     1             0.041    0.014
Eu–Eu  6.39–6.39     1             0.036    0.013
Eu–Eu  6.45–6.45     1             0.045    0.014
Eu–Eu  6.49–6.51     2             0.057    0.009
Eu–Eu  6.62–6.62     1             0.028    0.013

Our DFT code, HSE06, polymorph S688, the lowest order, run in supercell 100/010/002
Crystal: 120 atoms, lattice volume = 1766.989 Å³
Magnetization: 56.0000 μB (624.0000 up, 568.0000 down)
Absolute magnetization: 56.5774 μB (∫|ρ↑−ρ↓|, with the PAW one-centre terms)
E sigma→0 (E₀):  -336727.907998 eV

Our DFT code, HSE06, polymorph S688, a rival (uududdud in 100/010/002), run in supercell 100/010/002
Crystal: 120 atoms, lattice volume = 1766.989 Å³
Magnetization: 0.0000 μB (596.0000 up, 596.0000 down)
Absolute magnetization: 56.5691 μB (∫|ρ↑−ρ↓|, with the PAW one-centre terms)
E sigma→0 (E₀):  -336727.907931 eV

That rival above the lowest order, polymorph S688. It is the closest among the orders that fit one supercell with the lowest, kept their moments before the hybrid and differ from it in the fitted pairs' alignments. The hybrid's difference is rounded to a hundredth of a meV
functional  meV a primitive cell
r²SCAN+U    0.170
HSE06       0.030

Classical Monte Carlo on the fitted couplings, without anisotropy, polymorph S688. The order parameter m is the root of the spins' share in their strongest wavevector, and the other columns are the largest cell's. χ is from the net moment's mean square with nothing subtracted, so in a cell with a net moment it grows with the cell
T (K)  m, 384 spins  m, 1152 spins  m, 4000 spins  C (k_B a spin)  χ (μB/T a spin)  net moment / saturation  wavevector
0.229  0.896         0.891          0.885          1.00            1.41e+05         0.885                    0 0 0
0.304  0.857         0.851          0.843          1.09            9.65e+04         0.843                    0 0 0
0.403  0.808         0.793          0.782          1.16            6.26e+04         0.782                    0 0 0
0.535  0.720         0.704          0.690          1.35            3.67e+04         0.690                    0 0 0
0.71   0.571         0.529          0.497          1.53            1.44e+04         0.497                    0 0 0
0.942  0.285         0.188          0.119          1.22            268              0.072                    0 0.1 0
1.25   0.221         0.142          0.084          0.74            53.1             0.037                    0 0.1 0.1
1.66   0.203         0.127          0.073          0.41            22.5             0.027                    0 0.1 0

Peaks in that Monte Carlo, polymorph S688
spins  peak of m's variance (K)  maximum of smoothed C (K)  its height (k_B a spin)
384    0.8                       0.818                      1.70
1152   0.79                      0.762                      1.70
4000   0.76                      0.762                      1.83
peak of m's variance for 8 sets of couplings drawn from the fit's errors, each cooled through half as many temperatures, 384 spins (K): 0.82, 0.84, 0.83, 0.81, 0.77, 0.78, 0.85, 0.81
their standard deviation (K): 0.03
m at the lowest temperature (0.0339 K), from the smallest cell to the largest: 0.986, 0.985, 0.984
the largest cell's strongest wavevector at the 44 temperatures below the peak: 0 0 0 at 44
its highest m there: 0.984

The lowest order after its own relaxation in r²SCAN+U+D4, polymorph S688
state         atoms  volume (Å³ an atom)  space group  E (eV)         gap (eV)  moments (μB)
lowest order  60     14.725               P1           -168633.67936  1.007     Eu +6.78,+6.79,+6.78,+6.79



Our DFT code, the lowest of the runs with spin–orbit coupling, polymorph S688. Fully relativistic potentials give this energy a zero of its own
Magnetization: |M| = 27.9010 μB,  M = (-14.9153, +18.4898, +14.6331) μB
E sigma→0 (E₀):  -168465.481641 eV
--- Hubbard shell moments (per corrected site; Tr N in electrons; μ in μ_B) ---
  shell 0 (Eu): Tr N=6.9820  μ_S=(-3.6975, +4.5834, +3.6277)  μ_L=(+0.0036, -0.0063, -0.0042)  μ=(-3.6939, +4.5771, +3.6234)
  shell 1 (Eu): Tr N=6.9862  μ_S=(-3.7013, +4.5881, +3.6313)  μ_L=(+0.0020, -0.0017, -0.0013)  μ=(-3.6993, +4.5864, +3.6301)
  shell 2 (Eu): Tr N=6.9816  μ_S=(-3.6973, +4.5833, +3.6275)  μ_L=(+0.0036, -0.0064, -0.0043)  μ=(-3.6937, +4.5768, +3.6232)
  shell 3 (Eu): Tr N=6.9837  μ_S=(-3.6989, +4.5852, +3.6290)  μ_L=(+0.0032, -0.0046, -0.0024)  μ=(-3.6956, +4.5806, +3.6266)
